# A search for the first reaction for S2: LuTa3SeBr22

Its self-consistent runs, the preliminary ones and those for corrections included. Energies and band edges depend on the cutoff and k-points, and different programs and functionals share no zero
| Program | Functional | Cutoff (eV) | Cell | Å³/atom | k-points | Energy (eV) | Pressure (GPa) | Largest force (eV/Å) |
| --- | --- | --- | --- | --- | --- | --- | --- | --- |
| VASP | r2scan+rvv10 (spin) | 500 | Lu2Br6 | 36.146 | 10 | −169.46352 |  | 0.1085 |
| VASP | r2scan+rvv10 | 600 | Lu2Br6 | 32.996 | 7 | −169.54857 | −0.035 | 0.0069 |
| VASP | r2scan+rvv10 | 600 | Lu2Br6 | 32.996 | 33 | −169.54949 | −0.031 | 0.0065 |
| VASP | r2scan+rvv10 (spin) | 500 | Ta8Br40 | 34.390 | 3 | −978.43692 |  | 0.1419 |
| VASP | r2scan+rvv10 | 600 | Ta8Br40 | 30.998 | 3 | −979.00164 | 0.004 | 0.0245 |
| VASP | r2scan+rvv10 | 600 | Ta8Br40 | 30.998 | 8 | −979.00686 | 0.014 | 0.0259 |
| VASP | r2scan+rvv10 (spin) | 500 | Ta2Se2Br18 | 34.907 | 4 | −378.96340 |  | 0.1740 |
| VASP | r2scan+rvv10 | 600 | Ta2Se2Br18 | 31.368 | 4 | −379.28175 | 0.017 | 0.0151 |
| VASP | r2scan+rvv10 | 600 | Ta2Se2Br18 | 31.368 | 15 | −379.28895 | 0.024 | 0.0167 |
| VASP | r2scan+rvv10 (spin) | 500 | Si12O26 | 24.976 | 4 | −353.94019 |  | 2.5350 |
| VASP | r2scan+rvv10 (spin) | 600 | Si12O26 | 21.089 | 4 | −354.52094 | −0.013 | 0.0318 |
| VASP | r2scan+rvv10 (spin) | 600 | Si12O26 | 21.024 | 4 | −354.52004 | 0.013 | 0.0096 |
| VASP | r2scan+rvv10 | 500 | Si12O26 | 21.024 | 4 | −350.94049 |  | 1.7479 |
| VASP | r2scan+rvv10 (spin) | 500 | Si12O26 | 21.024 | 4 | −354.55633 |  | 0.0169 |
| VASP | r2scan+rvv10 (spin) | 500 | Si12O26 | 21.024 | 4 | −354.55133 |  | 0.0252 |
| VASP | r2scan+rvv10 (spin) | 500 | Si12O26 | 21.024 | 4 | −354.55236 |  | 0.0167 |
| VASP | r2scan+rvv10 (spin) | 500 | Si12O26 | 21.024 | 4 | −354.55337 |  | 0.0173 |
| VASP | r2scan+rvv10 (spin) | 600 | Si12O26 | 21.024 | 13 | −354.52008 | 0.004 | 0.0092 |
| VASP | r2scan+rvv10 (spin) | 500 | Si12O26 | 24.976 | 7 | −353.94163 |  | 2.5230 |
| VASP | r2scan+rvv10 (spin) | 500 | Si12O26 | 24.976 | 7 | −353.94149 |  | 2.5224 |
| VASP | r2scan+rvv10 (spin) | 500 | Si12O26 | 24.976 | 7 | −353.94236 |  | 2.5099 |
| VASP | r2scan+rvv10 (spin) | 500 | Si12O26 | 24.976 | 7 | −353.94170 |  | 2.5090 |
| VASP | r2scan+rvv10 (spin) | 600 | Si12O26 | 21.125 | 4 | −354.51623 | −0.058 | 0.0239 |
| VASP | r2scan+rvv10 (spin) | 600 | Si12O26 | 21.027 | 4 | −354.51552 | 0.018 | 0.0068 |
| VASP | r2scan+rvv10 (spin) | 500 | Si10O16 | 19.037 | 7 | −242.55733 |  | 0.3786 |
| VASP | r2scan+rvv10 | 600 | Si10O16 | 17.507 | 6 | −242.94729 | 0.012 | 0.3336 |
| VASP | r2scan+rvv10 | 600 | Si10O16 | 17.303 | 7 | −242.96432 | −0.007 | 0.0237 |
| VASP | r2scan+rvv10 | 600 | Si10O16 | 17.303 | 26 | −242.96186 | −0.016 | 0.0242 |
| VASP | r2scan+rvv10 (spin) | 500 | Si3O6 | 12.652 | 13 | −88.07432 |  | 0.0494 |
| VASP | r2scan+rvv10 | 600 | Si3O6 | 12.206 | 7 | −88.09408 | −0.076 | 0.0245 |
| VASP | r2scan+rvv10 | 600 | Si3O6 | 12.206 | 27 | −88.09413 | −0.070 | 0.0245 |
| VASP | r2scan+rvv10 (spin) | 500 | Si3O6 | 12.651 | 13 | −88.07486 |  | 0.0478 |
| VASP | r2scan+rvv10 | 600 | Si3O6 | 12.202 | 7 | −88.09402 | −0.085 | 0.0252 |
| VASP | r2scan+rvv10 | 600 | Si3O6 | 12.202 | 27 | −88.09409 | −0.089 | 0.0248 |
| VASP | r2scan+rvv10 (spin) | 500 | Si6O12 | 12.727 | 9 | −176.09849 |  | 0.1143 |
| VASP | r2scan+rvv10 | 600 | Si6O12 | 12.127 | 9 | −176.16786 | 0.059 | 0.0090 |
| VASP | r2scan+rvv10 | 600 | Si6O12 | 12.127 | 35 | −176.16779 | 0.036 | 0.0101 |
| VASP | r2scan+rvv10 (spin) | 500 | O4Si4Br8 | 30.754 | 7 | −188.74788 |  | 0.2339 |
| VASP | r2scan+rvv10 | 600 | O4Si4Br8 | 26.069 | 6 | −188.97462 | −0.036 | 0.0291 |
| VASP | r2scan+rvv10 | 600 | O4Si4Br8 | 26.028 | 6 | −188.97438 | −0.002 | 0.0059 |
| VASP | r2scan+rvv10 | 600 | O4Si4Br8 | 26.028 | 31 | −188.97720 | 0.006 | 0.0060 |
| VASP | r2scan+rvv10 (spin) | 500 | Ta4Br12O4 | 28.256 | 6 | −415.60843 |  | 0.1137 |
| VASP | r2scan+rvv10 | 600 | Ta4Br12O4 | 25.947 | 4 | −415.78289 | −0.006 | 0.0070 |
| VASP | r2scan+rvv10 | 600 | Ta4Br12O4 | 25.947 | 12 | −415.80062 | −0.014 | 0.0114 |
| VASP | r2scan+rvv10 (spin) | 500 | Se8Br32 | 36.226 | 3 | −536.85708 |  | 0.2259 |
| VASP | r2scan+rvv10 | 600 | Se8Br32 | 30.929 | 2 | −537.73955 | −0.013 | 0.0204 |
| VASP | r2scan+rvv10 | 600 | Se8Br32 | 30.929 | 8 | −537.76559 | −0.007 | 0.0192 |
